# A search for the first decomposition for F1-1: AlAg10B5Se6S8

Its self-consistent runs, the preliminary ones and those for corrections included. Energies and band edges depend on the cutoff and k-points, and different programs and functionals share no zero
| Program | Functional | Cutoff (eV) | Cell | Å³/atom | k-points | Energy (eV) | Pressure (GPa) | Largest force (eV/Å) |
| --- | --- | --- | --- | --- | --- | --- | --- | --- |
| VASP | r2scan+rvv10 (spin) | 500 | Ag8Se4 | 20.184 | 10 | −208.00235 |  | 0.0681 |
| VASP | r2scan+rvv10 | 600 | Ag8Se4 | 19.681 | 12 | −208.23296 | 0.037 | 0.0096 |
| VASP | r2scan+rvv10 (spin) | 500 | Ag8Se4 | 19.681 | 24 | −208.08990 |  | 0.0085 |
| VASP | r2scan+rvv10 | 500 | Ag8Se4 | 19.681 | 24 | −208.08989 |  | 0.0120 |
| VASP | r2scan+rvv10 | 600 | Ag8Se4 | 19.681 | 48 | −208.24038 | 0.020 | 0.0089 |
| VASP | r2scan+rvv10 (spin) | 500 | B16S24 | 25.291 | 4 | −323.02641 |  | 0.0743 |
| VASP | r2scan+rvv10 | 600 | B16S24 | 19.626 | 4 | −324.35446 | −0.002 | 0.0206 |
| VASP | r2scan+rvv10 | 600 | B16S24 | 19.644 | 4 | −324.35687 | 0.009 | 0.0030 |
| VASP | r2scan+rvv10 | 600 | B16S24 | 19.644 | 12 | −324.35852 | 0.065 | 0.0037 |
| VASP | r2scan+rvv10 (spin) | 500 | Al2Ag2S4 | 21.269 | 8 | −89.36711 |  | 0.0320 |
| VASP | r2scan+rvv10 | 600 | Al2Ag2S4 | 20.979 | 5 | −89.34473 | −0.000 | 0.0049 |
| VASP | r2scan+rvv10 | 600 | Al2Ag2S4 | 20.979 | 20 | −89.42156 | −0.012 | 0.0684 |
| VASP | r2scan+rvv10 (spin) | 500 | Al2Ag2Se4 | 24.587 | 6 | −113.18006 |  | 0.0151 |
| VASP | r2scan+rvv10 | 600 | Al2Ag2Se4 | 24.345 | 5 | −113.10797 | −0.010 | 0.0080 |
| VASP | r2scan+rvv10 | 600 | Al2Ag2Se4 | 24.345 | 18 | −113.23320 | −0.107 | 0.0951 |
| VASP | r2scan+rvv10 (spin) | 500 | Ag4Se8 | 23.094 | 4 | −189.14638 |  | 0.0921 |
| VASP | r2scan+rvv10 | 600 | Ag4Se8 | 22.691 | 6 | −189.28169 | 0.010 | 0.0085 |
| VASP | r2scan+rvv10 (spin) | 500 | Ag4Se8 | 22.691 | 11 | −189.36028 |  | 0.0397 |
| VASP | r2scan+rvv10 | 500 | Ag4Se8 | 22.691 | 11 | −189.36028 |  | 0.0387 |
| VASP | r2scan+rvv10 | 600 | Ag4Se8 | 22.691 | 22 | −189.40894 | −0.040 | 0.0015 |
| VASP | r2scan+rvv10 (spin) | 500 | Ag2Al2S1Se3 | 23.695 | 10 | −107.20620 |  | 0.0431 |
| VASP | r2scan+rvv10 | 600 | Ag2Al2S1Se3 | 23.253 | 7 | −107.15709 | 0.015 | 0.0147 |
| VASP | r2scan+rvv10 | 600 | Ag2Al2S1Se3 | 23.253 | 37 | −107.26538 | −0.083 | 0.0789 |
